# A pull to the peak of the stress for S3: RbMgAuBr4

Its self-consistent runs, the preliminary ones and those for corrections included. Energies and band edges depend on the cutoff and k-points, and different programs and functionals share no zero. A gap that is reported also takes in k-points off these meshes
| Program | Functional | Cutoff (eV) | Cell | Å³/atom | k-points | Energy (eV) | Band edges on its mesh (eV) | Pressure (GPa) | Largest force (eV/Å) |
| --- | --- | --- | --- | --- | --- | --- | --- | --- | --- |
| Our DFT code | r2scan+rvv10 | 500 | Rb4Mg4Au4Br16 | 29.806 | 10 | −118152.24519 | 4.1522 6.6188 | 0.004 | 0.0089 |
| Our DFT code | r2scan+rvv10 | 500 | Rb4Mg4Au4Br16 | 29.806 | 31 | −118152.24527 | 4.1635 6.6188 | 0.004 | 0.0089 |
| Our DFT code | r2scan+rvv10 | 500 | Rb4Mg4Au4Br16 | 29.935 | 13 | −118152.23977 | 4.1128 6.5729 | −0.067 | 0.0014 |
| Our DFT code | r2scan+rvv10 | 500 | Rb4Mg4Au4Br16 | 30.236 | 13 | −118152.23232 | 4.0102 6.4753 | −0.263 | 0.0011 |
| Our DFT code | r2scan+rvv10 | 500 | Rb4Mg4Au4Br16 | 30.236 | 13 | −118152.23067 | 4.0200 6.4557 | −0.279 | 0.0011 |
| Our DFT code | r2scan+rvv10 | 500 | Rb4Mg4Au4Br16 | 29.934 | 13 | −118152.23298 | 4.1155 6.5733 | −0.073 | 0.0018 |
| Our DFT code | r2scan+rvv10 | 500 | Rb4Mg4Au4Br16 | 29.934 | 13 | −118152.23510 | 4.0950 6.5975 | −0.041 | 0.0025 |
| Our DFT code | r2scan+rvv10 | 500 | Rb4Mg4Au4Br16 | 29.934 | 13 | −118152.23804 | 4.1294 6.5789 | −0.058 | 0.0025 |
| Our DFT code | r2scan+rvv10 | 500 | Rb4Mg4Au4Br16 | 29.941 | 13 | −118152.24030 | 4.1132 6.5777 | −0.065 | 0.0008 |
| Our DFT code | r2scan+rvv10 | 500 | Rb4Mg4Au4Br16 | 30.326 | 13 | −118152.17043 | 3.9188 6.4667 | −0.218 | 0.0012 |
| Our DFT code | r2scan+rvv10 | 500 | Rb4Mg4Au4Br16 | 30.356 | 13 | −118152.17088 | 3.9057 6.4625 | −0.231 | 0.0008 |
| Our DFT code | r2scan+rvv10 | 500 | Rb4Mg4Au4Br16 | 30.864 | 13 | −118151.98236 | 3.6441 6.3290 | −0.373 | 0.0010 |
| Our DFT code | r2scan+rvv10 | 500 | Rb4Mg4Au4Br16 | 30.902 | 13 | −118151.98423 | 3.6201 6.3265 | −0.387 | 0.0013 |
| Our DFT code | r2scan+rvv10 | 500 | Rb4Mg4Au4Br16 | 31.395 | 13 | −118151.74923 | 3.3056 6.1749 | −0.513 | 0.0016 |
| Our DFT code | r2scan+rvv10 | 500 | Rb4Mg4Au4Br16 | 31.201 | 13 | −118151.91851 | 3.3573 6.1525 | −0.503 | 0.0018 |
| Our DFT code | r2scan+rvv10 | 500 | Rb4Mg4Au4Br16 | 30.929 | 13 | −118152.04508 | 3.4975 6.2535 | −0.372 | 0.0018 |
| Our DFT code | r2scan+rvv10 | 500 | Rb4Mg4Au4Br16 | 30.551 | 13 | −118152.09358 | 3.6435 6.3894 | −0.132 | 0.0015 |
| Our DFT code | r2scan+rvv10 | 500 | Rb4Mg4Au4Br16 | 30.552 | 13 | −118152.09570 | 3.6382 6.3844 | −0.139 | 0.0013 |
| Our DFT code | r2scan+rvv10 | 500 | Rb4Mg4Au4Br16 | 30.560 | 13 | −118152.09568 | 3.6338 6.3803 | −0.146 | 0.0013 |
| Our DFT code | r2scan+rvv10 | 500 | Rb4Mg4Au4Br16 | 30.560 | 13 | −118152.09573 | 3.6344 6.3810 | −0.145 | 0.0018 |
| Our DFT code | r2scan+rvv10 | 500 | Rb4Mg4Au4Br16 | 30.636 | 13 | −118152.08850 | 3.7597 6.3926 | −0.318 | 0.0017 |
| Our DFT code | r2scan+rvv10 | 500 | Rb4Mg4Au4Br16 | 31.155 | 13 | −118151.86369 | 3.4811 6.2652 | −0.445 | 0.0008 |
| Our DFT code | r2scan+rvv10 | 500 | Rb4Mg4Au4Br16 | 31.143 | 13 | −118151.86560 | 3.4639 6.2784 | −0.435 | 0.0009 |
| Our DFT code | r2scan+rvv10 | 500 | Rb4Mg4Au4Br16 | 31.084 | 13 | −118151.87341 | 3.4089 6.2956 | −0.411 | 0.0009 |
| Our DFT code | r2scan+rvv10 | 500 | Rb4Mg4Au4Br16 | 30.796 | 13 | −118152.01086 | 3.4779 6.2866 | −0.335 | 0.0018 |
| Our DFT code | r2scan+rvv10 | 500 | Rb4Mg4Au4Br16 | 30.457 | 13 | −118152.09346 | 3.6567 6.4232 | −0.124 | 0.0023 |
| Our DFT code | r2scan+rvv10 | 500 | Rb4Mg4Au4Br16 | 30.292 | 13 | −118152.12505 | 3.7109 6.4747 | −0.032 | 0.0021 |
| Our DFT code | r2scan+rvv10 | 500 | Rb4Mg4Au4Br16 | 30.342 | 13 | −118152.12678 | 3.6871 6.4519 | −0.073 | 0.0019 |
| Our DFT code | r2scan+rvv10 | 500 | Rb4Mg4Au4Br16 | 30.341 | 13 | −118152.12687 | 3.6890 6.4534 | −0.073 | 0.0015 |
| Our DFT code | r2scan+rvv10 | 500 | Rb4Mg4Au4Br16 | 30.771 | 13 | −118152.03875 | 3.6887 6.3590 | −0.354 | 0.0019 |
| Our DFT code | r2scan+rvv10 | 500 | Rb4Mg4Au4Br16 | 31.030 | 13 | −118151.92553 | 3.5521 6.2954 | −0.416 | 0.0009 |
| Our DFT code | r2scan+rvv10 | 500 | Rb4Mg4Au4Br16 | 31.026 | 13 | −118151.92593 | 3.5468 6.3009 | −0.410 | 0.0012 |
